# Charges and bonding: Ti6Sn2PbBr36, polymorph S293

Calculated with VASP (r²SCAN+rVV10, r²SCAN and HSE06).

The nominal charges in Ti6Sn2PbBr36 are Ti +4, Sn +4, Pb +4 and Br -1.

Charges and bonding of Ti6Sn2PbBr36 in polymorph S293
Structure: S293 (Cm), 45 atoms
Method: Bader basins of the density in r²SCAN with rVV10, by critic2

Bader charges (e) and basin volumes (Å³), as each element's mean (± is the change with lighter settings and to HSE06, and at least 0.01)
Ti: +1.83 ± 0.06, nominal charge +4, volume 10.7
Sn: +1.72 ± 0.01, nominal charge +4, volume 18.8
Pb: +1.37 ± 0.03, nominal charge +4, volume 22.5
Br: -0.44 ± 0.01, nominal charge -1, volume 40.9, sites from -0.47 to -0.33
Nominal charges are assumed with the formula, for every polymorph alike, and need not be this structure's oxidation states

Hirshfeld charges (e), as each element's mean
Ti +0.35, Sn +0.46, Pb +0.44, Br -0.10

Least density on the line between neighbours (e/Å³), as a mean, with their mean distance and the ELF there
Ti–Br: 0.61 at 2.32 Å, ELF 0.38
Sn–Br: 0.57 at 2.45 Å, ELF 0.47
Pb–Br: 0.52 at 2.55 Å, ELF 0.43

Range of the smooth density's electrostatic energy at the nuclei, among each element's sites (eV; not core levels: no exchange, correlation or one-centre terms)
Ti 0.10, Sn 0.03, Pb 0.00, Br 0.17

Wall time and hardware
Rough PBE steps, only to start the orbitals (for the charges), in VASP at 600 eV, 45 atoms of S293 (Cm), 8 k-points, 228 bands: 912 s on 16 CPU cores (AMD EPYC)
r²SCAN+rVV10, self-consistent (for the charges), in VASP at 600 eV, 45 atoms of S293 (Cm), 8 k-points, 228 bands: 1192 s on 16 CPU cores (AMD EPYC)
r²SCAN+rVV10, ELF of converged orbitals (for the charges), in VASP at 600 eV, 45 atoms of S293 (Cm), 8 k-points, 228 bands: 28 s on 16 CPU cores (AMD EPYC)
Rough PBE steps, only to start the orbitals (for the charges' error bars), in VASP at 500 eV, 45 atoms of S293 (Cm), 2 k-points, 226 bands: 131 s on 16 CPU cores (AMD EPYC)
r²SCAN, self-consistent (for the charges' error bars), in VASP at 500 eV, 45 atoms of S293 (Cm), 2 k-points, 226 bands: 162 s on 16 CPU cores (AMD EPYC)
HSE06, self-consistent from converged r²SCAN orbitals (for the charges' error bars), in VASP at 500 eV, 45 atoms of S293 (Cm), 2 k-points, 224 bands: 1824 s on 16 CPU cores (AMD EPYC)
Bader basins in critic2, 45 atoms of S293 (Cm), grid 120×216×216: 21.4 s with 16 CPU threads (AMD EPYC)
Hirshfeld charges in critic2, 45 atoms of S293 (Cm), grid 120×216×216: 23.3 s with 16 CPU threads (AMD EPYC)
